# Searches of neighbouring compositions: K6CaPbSe4O12F2

DFT here is VASP in r²SCAN+rVV10. “The potential” is a learned interatomic potential.

The lowest states of the two searches for K7CaPbSe5O14F3, in the potential:
group  atoms  Å³/atom  meV/atom
P1        62    18.67       0.0
P1        62    19.27       0.3
P1        62    18.33       2.1
P1        62    18.87       3.1
P1        62    18.85       3.2
P1        62    18.75       3.2
P1        62    18.54      16.3
P1        62    18.59      19.5
P1        62    18.29      19.6
P1        62    18.48      20.5
P1        62    18.79      22.1
P1        62    18.94      22.6

The lowest of them:
P1; a 9.769, b 10.552, c 11.547, α 98.5, β 97.3, γ 96.4
K 0.761 0.513 0.981
K 0.528 0.071 0.401
K 0.425 0.737 0.869
K 0.230 0.267 0.628
K 0.723 0.122 0.053
K 0.033 0.025 0.222
K 0.363 0.970 0.100
K 0.895 0.953 0.553
K 0.079 0.511 0.803
K 0.083 0.348 0.122
K 0.562 0.449 0.675
K 0.633 0.366 0.298
K 0.534 0.671 0.350
K 0.351 0.575 0.106
Ca 0.262 0.611 0.553
Ca 0.105 0.139 0.875
Pb 0.803 0.822 0.846
Pb 0.965 0.624 0.307
Se 0.845 0.244 0.777
Se 0.069 0.731 0.041
Se 0.951 0.280 0.419
Se 0.544 0.800 0.625
Se 0.425 0.277 0.997
Se 0.855 0.595 0.574
Se 0.301 0.320 0.356
Se 0.716 0.825 0.188
Se 0.446 0.072 0.784
Se 0.209 0.868 0.411
O 0.276 0.075 0.769
O 0.270 0.935 0.303
O 0.498 0.243 0.858
O 0.243 0.713 0.384
O 0.901 0.241 0.924
O 0.837 0.740 0.650
O 0.197 0.405 0.438
O 0.778 0.679 0.189
O 0.489 0.999 0.898
O 0.382 0.825 0.652
O 0.549 0.779 0.128
O 0.432 0.302 0.459
O 0.027 0.606 0.567
O 0.807 0.393 0.774
O 0.539 0.403 0.059
O 0.507 0.642 0.560
O 0.915 0.269 0.274
O 0.055 0.587 0.089
O 0.030 0.838 0.364
O 0.368 0.429 0.278
O 0.953 0.693 0.913
O 0.003 0.248 0.728
O 0.790 0.607 0.432
O 0.795 0.890 0.086
O 0.021 0.150 0.442
O 0.578 0.881 0.514
O 0.279 0.336 0.951
O 0.221 0.734 0.988
F 0.962 0.978 0.781
F 0.771 0.219 0.445
F 0.560 0.137 0.203
F 0.644 0.641 0.838
F 0.304 0.517 0.711
F 0.147 0.109 0.059
K has 5 to 7 O/F at 2.49–3.08 Å; Ca has 6 O/F at 2.14–2.50 Å; Pb has 3 or 4 O/F at 2.25–2.41 Å; Se has 2 or 3 O at 1.64–1.86 Å.

The lowest states of the two searches for K8CaPbSe5O15F2, in the potential:
group  atoms  Å³/atom  meV/atom
P1        64    17.94       0.0
P1        64    18.09       6.0
P1        64    18.78      21.7
P1        32    18.94      33.7
P1        64    19.10      34.6
P1        32    18.30      35.9
P1        64    18.38      36.3
P1        32    18.31      39.4
P1        32    18.19      39.9
P1        64    17.88      47.4
P1        64    18.33      48.0
P1        64    18.01      50.4

The lowest of them:
P1; a 5.847, b 7.315, c 26.960, α 92.1, β 93.7, γ 93.2
K 0.133 0.830 0.430
K 0.463 0.577 0.929
K 0.755 0.166 0.744
K 0.205 0.899 0.705
K 0.522 0.115 0.226
K 0.852 0.251 0.895
K 0.389 0.012 0.848
K 0.468 0.579 0.235
K 0.593 0.670 0.359
K 0.783 0.672 0.794
K 0.549 0.181 0.376
K 0.589 0.543 0.492
K 0.992 0.516 0.016
K 0.278 0.403 0.676
K 0.879 0.001 0.031
K 0.693 0.755 0.627
Ca 0.040 0.412 0.326
Ca 0.520 0.359 0.086
Pb 0.974 0.794 0.173
Pb 0.252 0.037 0.567
Se 0.087 0.347 0.431
Se 0.693 0.018 0.488
Se 0.987 0.819 0.919
Se 0.408 0.152 0.985
Se 0.400 0.856 0.094
Se 0.029 0.332 0.164
Se 0.746 0.239 0.619
Se 0.121 0.578 0.568
Se 0.258 0.404 0.801
Se 0.038 0.908 0.295
O 0.279 0.593 0.767
O 0.633 0.310 0.001
O 0.112 0.728 0.329
O 0.765 0.855 0.274
O 0.348 0.449 0.574
O 0.967 0.112 0.636
O 0.559 0.684 0.077
O 0.984 0.514 0.203
O 0.737 0.903 0.934
O 0.295 0.223 0.931
O 0.633 0.871 0.438
O 0.862 0.465 0.410
O 0.137 0.809 0.974
O 0.233 0.232 0.029
O 0.598 0.901 0.537
O 0.495 0.172 0.479
O 0.312 0.350 0.157
O 0.588 0.039 0.102
O 0.130 0.675 0.513
O 0.762 0.404 0.663
O 0.507 0.105 0.634
O 0.203 0.760 0.609
O 0.912 0.405 0.110
O 0.351 0.807 0.154
O 0.271 0.224 0.760
O 0.918 0.596 0.905
O 0.184 0.870 0.243
O 0.054 0.166 0.389
O 0.512 0.404 0.834
O 0.299 0.468 0.404
F 0.805 0.006 0.826
F 0.230 0.288 0.271
F 0.765 0.839 0.716
F 0.685 0.377 0.300
K has 4 to 8 O/F at 2.46–3.27 Å; Ca has 6 O/F at 2.13–2.59 Å; Pb has 3 or 4 O at 2.23–2.64 Å; Se has 3 O at 1.67–1.74 Å.

The lowest states of the two searches for K5CaPbSe3O10F, in the potential:
group  atoms  Å³/atom  meV/atom
P1        21    17.58       0.0
P1        21    17.60       4.3
P1        21    17.45       6.1
P1        21    17.93       9.1
P1        21    17.50       9.5
P1        21    17.67       9.8
P1        42    17.57      15.3
P1        42    17.59      15.5
P1        42    17.46      15.5
P1        42    17.71      15.8
P1        42    17.76      16.0
P1        42    17.37      16.3

The lowest of them:
P1; a 5.531, b 7.340, c 9.816, α 104.7, β 105.7, γ 91.5
K 0.522 0.654 0.171
K 0.310 0.075 0.763
K 0.733 0.314 0.598
K 0.905 0.871 0.954
K 0.536 0.168 0.187
Ca 0.698 0.775 0.559
Pb 0.147 0.493 0.380
Se 0.103 0.998 0.386
Se 0.917 0.376 0.008
Se 0.318 0.626 0.803
O 0.060 0.682 0.690
O 0.005 0.597 0.125
O 0.809 0.944 0.394
O 0.525 0.493 0.387
O 0.044 0.238 0.121
O 0.193 0.211 0.510
O 0.544 0.642 0.720
O 0.398 0.824 0.947
O 0.608 0.340 0.990
O 0.280 0.855 0.474
F 0.796 0.047 0.736
K has 6 or 7 O/F at 2.63–3.11 Å; Ca has 6 O/F at 2.23–2.45 Å; Pb has 1 O at 2.07 Å; Se has 3 O at 1.68–1.71 Å.

The lowest states of the two searches for K4CaPbSe3O9F2, in the potential:
group  atoms  Å³/atom  meV/atom
P1        20    17.45       0.0
P1        40    17.47       0.5
P1        40    17.43       1.1
P1        20    17.49       3.7
P1        40    17.62       8.8
P1        40    17.58       9.2
P1        40    17.63      20.7
P1        20    18.22      20.9
P1        20    18.70      21.3
P1        20    18.60      21.4
P1        20    18.59      21.8
P1        20    17.37      21.9

The lowest of them:
P1; a 4.540, b 5.701, c 13.792, α 78.1, β 87.6, γ 90.0
K 0.596 0.828 0.997
K 0.632 0.630 0.394
K 0.152 0.377 0.901
K 0.575 0.036 0.581
Ca 0.122 0.528 0.598
Pb 0.646 0.245 0.162
Se 0.094 0.726 0.199
Se 0.119 0.132 0.389
Se 0.993 0.942 0.771
O 0.464 0.724 0.201
O 0.140 0.322 0.468
O 0.106 0.883 0.888
O 0.035 0.529 0.124
O 0.760 0.146 0.361
O 0.172 0.739 0.718
O 0.035 0.997 0.124
O 0.140 0.863 0.467
O 0.173 0.197 0.718
F 0.632 0.330 0.993
F 0.627 0.535 0.584
K has 6 to 9 O/F at 2.56–3.21 Å; Ca has 6 O/F at 2.26–2.34 Å; Pb has 4 O/F at 2.30–2.75 Å; Se has 3 O at 1.67–1.70 Å.

The lowest states of the two searches for K6CaPbSe5O14F2, in the potential:
group  atoms  Å³/atom  meV/atom
P1        29    18.00       0.0
P1        29    17.45       0.6
P1        29    18.12       1.0
P1        29    17.71       1.3
P1        29    17.31       1.3
P1        58    18.07       1.8
P1        58    18.16      15.1
P1        58    18.78      16.7
P1        58    19.10      20.5
P1        58    18.71      21.1
P1        58    18.78      21.3
P1        58    17.94      21.7

The lowest of them:
P1; a 7.356, b 9.179, c 9.275, α 113.1, β 108.3, γ 97.9
K 0.254 0.912 0.922
K 0.215 0.756 0.455
K 0.384 0.629 0.080
K 0.677 0.331 0.228
K 0.938 0.984 0.224
K 0.746 0.849 0.456
Ca 0.196 0.331 0.193
Pb 0.612 0.676 0.753
Se 0.485 0.115 0.401
Se 0.845 0.535 0.030
Se 0.325 0.209 0.762
Se 0.078 0.422 0.599
Se 0.757 0.058 0.825
O 0.520 0.950 0.768
O 0.856 0.895 0.788
O 0.858 0.161 0.040
O 0.092 0.335 0.411
O 0.387 0.911 0.331
O 0.071 0.516 0.118
O 0.299 0.254 0.946
O 0.120 0.063 0.607
O 0.707 0.128 0.386
O 0.809 0.649 0.205
O 0.900 0.670 0.953
O 0.298 0.398 0.742
O 0.347 0.145 0.234
O 0.175 0.622 0.668
F 0.471 0.550 0.347
F 0.573 0.802 0.989
K has 6 to 8 O/F at 2.52–3.12 Å; Ca has 6 O/F at 2.23–2.50 Å; Pb has 4 O/F at 2.17–2.66 Å; Se has 3 O at 1.64–1.85 Å.

The lowest of them:
P1; a 9.884, b 10.023, c 12.517, α 103.3, β 112.2, γ 103.4
K 0.500 0.847 0.218
K 0.335 0.258 0.924
K 0.704 0.806 0.867
K 0.253 0.013 0.153
K 0.023 0.340 0.737
K 0.220 0.309 0.387
K 0.558 0.360 0.279
K 0.719 0.316 0.860
K 0.269 0.514 0.156
K 0.062 0.883 0.772
K 0.182 0.791 0.342
K 0.766 0.517 0.666
Ca 0.902 0.401 0.206
Ca 0.747 0.004 0.661
Ca 0.380 0.913 0.695
Ca 0.807 0.745 0.388
Pb 0.377 0.473 0.695
Pb 0.822 0.172 0.394
Pb 0.301 0.696 0.878
Pb 0.887 0.966 0.185
Se 0.566 0.053 0.026
Se 0.004 0.164 0.997
Se 0.086 0.044 0.555
Se 0.501 0.131 0.517
Se 0.681 0.576 0.100
Se 0.999 0.670 0.997
Se 0.055 0.580 0.525
Se 0.520 0.664 0.501
O 0.498 0.082 0.380
O 0.183 0.730 0.115
O 0.461 0.971 0.545
O 0.241 0.086 0.691
O 0.517 0.101 0.140
O 0.334 0.486 0.851
O 0.907 0.197 0.258
O 0.959 0.313 0.042
O 0.697 0.209 0.619
O 0.977 0.141 0.850
O 0.579 0.886 0.027
O 0.024 0.584 0.649
O 0.871 0.518 0.404
O 0.076 0.210 0.551
O 0.571 0.723 0.401
O 0.201 0.228 0.077
O 0.514 0.490 0.465
O 0.386 0.702 0.738
O 0.579 0.589 0.182
O 0.398 0.006 0.895
O 0.866 0.648 0.219
O 0.002 0.808 0.941
O 0.690 0.756 0.635
O 0.996 0.533 0.888
O 0.659 0.396 0.060
O 0.931 0.975 0.582
O 0.808 0.944 0.322
O 0.110 0.761 0.540
F 0.636 0.527 0.809
F 0.154 0.519 0.311
F 0.643 0.021 0.794
F 0.151 0.035 0.318
K has 4 to 7 O/F at 2.51–3.14 Å; Ca has 6 O/F at 2.18–2.65 Å; Pb has 3 O/F at 2.13–2.59 Å; Se has 3 O at 1.66–1.72 Å.
